# Thermal conductivity of the lattice: LiInAgAuI6, polymorph F2

The DFT runs are in VASP (r²SCAN+rVV10).

The nominal charges in LiInAgAuI6 are Li +1, In +3, Ag +1, Au +1 and I -1.

Thermal conductivity of the lattice of polymorph F2, from three-phonon and isotope scattering in the learned potential (phono3py, relaxation times, with the terms between branches)
Polymorph F2 is an ensemble of orderings. The values are for ordering F2-6 (P1, 40 atoms) and ordering F2-1 (Cm, 20 atoms), which stand for 87% and 13% of its weight at 300 K, each for itself and for any uncalculated orderings that are assigned to it. Its values are their averages with those weights, scaled to add up to one, at every temperature, and a spread is their weighted standard deviation. Each is a periodic ordering, so disorder within a crystal isn't included.
| T (K) | Mean over directions (W/(m K)) | Share from coherence between branches | Spread among orderings |
| --- | --- | --- | --- |
| 100 | 0.179 | 51% | 0.085 |
| 200 | 0.147 | 69% | 0.041 |
| 300 | 0.138 | 77% | 0.026 |
| 600 | 0.135 | 88% | 0.010 |
| 900 | 0.142 | 93% | 0.0039 |

At 300 K, in W/(m K)
| Mean | Error bar | Along a in ordering F2-6 | Along b in ordering F2-6 | Along c in ordering F2-6 | Mean with 30 nm grains |
| --- | --- | --- | --- | --- | --- |
| 0.138 | ±0.009 | 0.117 | 0.117 | 0.157 | 0.134 |

Sources of the error bar of ordering F2-6, added in quadrature
| Source | Arithmetic | Change (W/(m K)) |
| --- | --- | --- |
| Mesh, carried on to an endless one | (0.128 − 0.125)/(∛(125/48) − 1) | 0.008 |
| Range of the constants | 0.124 − 0.125 | −0.001 |
| The potential against DFT, in the particle part | 0.018 × (1.03²/1.00^3.5 − 1) | 0.001 |
| The potential against DFT, in the coherence | 0.109 × (1/√1.00 − 1) | 0.000 |

Diffusivity κ/C and effusivity √(κC) of ordering F2-6, from the mean conductivity and the harmonic heat capacity
| T (K) | κ (W/(m K)) | C (MJ/(m³ K)) | Diffusivity (mm²/s) | Effusivity (W √s/(m² K)) |
| --- | --- | --- | --- | --- |
| 100 | 0.146 | 0.925 | 0.158 | 370 |
| 300 | 0.128 | 1.11 | 0.115 | 380 |
| 600 | 0.131 | 1.13 | 0.116 | 390 |

The modes of ordering F2-6 at 300 K, with medians weighted by the heat carried as particles
| Median frequency (THz) | Speed (km/s) | Lifetime (ps) | Mean free path (nm) |
| --- | --- | --- | --- |
| 0.7 | 0.42 | 1.8 | 0.75 |

Anharmonicity of ordering F2-6
| T (K) | Width ÷ frequency, capped at 100%, mean by heat capacity | Heat capacity in overdamped modes | Anharmonic share of the rms force |
| --- | --- | --- | --- |
| 100 | 6.5% | 0.2% | 27% |
| 300 | 15.8% | 2.0% | 65% |
| 600 | 27.6% | 6.4% | 72% |

The potential's forces over r²SCAN+rVV10's, in a shaken cell of ordering F2-6
| Part | Ratio | Rms miss |
| --- | --- | --- |
| Harmonic | 1.00 | 3% |
| Anharmonic | 1.03 | 5% |

Limits and warnings
The bar is the mean's alone, and covers the mesh and the range of the third-order constants, and the potential's difference from DFT. It doesn't cover the harmonic supercell's size, four-phonon scattering, the shift of frequencies with temperature or defects, which may matter more.
The error bar is the weighted mean of the orderings' own, which are 0.008 for ordering F2-6 and 0.012 for ordering F2-1.
The formula for the coherence counts beating within one layer, chain or molecular unit as flow, even where no force joins that unit to the next. So it can overstate the conductivity across weak bonds, and with it the mean, which the bar doesn't cover.
In ordering F2-6 the modes' widths at 300 K average 16% of their frequencies, counting none as over 100%, and modes wider than their frequency hold 2.0% of the heat capacity. The theory takes the widths to be small, so the value is far rougher than its bar.
With the force constants interpolated between the supercell's own wave vectors, ordering F2-6 has imaginary modes down to 0.12i THz, which are left out of any sum that meets them. At q = (1/2, 1/2, 0) in the conventional cell's reciprocal axes, interpolation gives 0.11i THz, and a supercell that holds that wave vector gives 0.32 THz. So that mode is an artefact of the interpolation.
In ordering F2-6 65% of the rms force at 300 K isn't harmonic, so its values at that temperature and above are rough.
For Ag in ordering F2-6 53% of the rms force isn't harmonic at 100 K, so that element's motion is rough from there.
In ordering F2-1 44% of the rms force at 300 K isn't harmonic, so its values at that temperature and above are rough.
No separate long-range electric term is added to the phonons, so the splitting of longitudinal from transverse optical modes is missing at Γ and rough near it.
The values are for a perfect crystal, and assume that the phase survives at each temperature.

Wall time and hardware
The test of anharmonicity, the third-order constants and phono3py's three runs, in the learned potential, for ordering F2-6 (40 atoms in the cell): 847 s on one H100 and 20 CPU cores, both shared with up to five other calculations.
The test of anharmonicity, the third-order constants and phono3py's three runs, in the learned potential, for ordering F2-1 (20 atoms in the cell): 345 s on one H100 and 20 CPU cores, both shared with up to five other calculations.
Three self-consistent points with forces in r²SCAN+rVV10 (VASP, without symmetry), for ordering F2-6 (40 atoms in the cell): 51 min on 60 CPU cores.
Three self-consistent points with forces in r²SCAN+rVV10 (VASP, without symmetry), for ordering F2-1 (20 atoms in the cell): 37 min on 16 CPU cores.


